# Powder patterns and thermal motion: SrCoCu3O4, polymorph F1

DFT here is VASP in r²SCAN+rVV10.

The nominal charges in SrCoCu3O4 are Sr +2, Co +3, Cu +1 and O -2.

Conventional cell of polymorph F1 at 300 K, from DFT's static cell and the learned potential's expansion by zero-point and thermal motion together
Polymorph F1's values are those of ordering F1-1 (C2/c, 18 atoms) alone. It stands for 100% of the weight at 300 K, which is its own and that of any other orderings that weren't calculated and are assigned to it. It is periodic, so disorder among the sites isn't included.
| Space group | a (Å) | b | c | α (°) | β | γ |
| --- | --- | --- | --- | --- | --- | --- |
| C2/c | 7.997 | 8.229 | 7.455 | 90.0 | 93.0 | 90.0 |

Its highest X-ray peaks from 2θ = 3.1° to 70°, simulated for a wavelength of 1.5406 Å and lines 0.12° wide, each given by the reflection that adds the most at its top, and how far the learned potential's own cell would shift that
| h k l | d (Å) | 2θ (°) | Peak's height (highest = 100) | Shift in 2θ (°) |
| --- | --- | --- | --- | --- |
| 1 1 2 | 3.070 | 29.07 | 96 | −0.21 |
| 2 0 −2 | 2.796 | 31.98 | 100 | 0.01 |
| 0 2 2 | 2.760 | 32.41 | 68 | −0.17 |
| 2 2 1 | 2.641 | 33.91 | 66 | −0.14 |
| 1 3 0 | 2.594 | 34.55 | 64 | −0.11 |
| 3 1 1 | 2.362 | 38.06 | 63 | −0.13 |

Mean square displacements in F1 at 300 K, in the learned potential (Å²)
| O | Co | Cu | Sr |
| --- | --- | --- | --- |
| 0.0090 | 0.0092 | 0.0096 | 0.0081 |

Limits and warnings
Texture, absorption, anomalous scattering and diffuse scattering are left out.
Each ordering is periodic, so lines that come only from its order would be weaker, broader or absent in a disordered sample.
The neutron pattern is the nuclei's alone, with no magnetic lines.
No separate long-range electric term is added to the phonons, so the splitting of longitudinal from transverse optical modes is missing at Γ and rough near it.
Fluorescence from Co would raise the background at this wavelength (copper Kα₁).
